# Fermi surface and conduction: RbYbAu3, polymorph S1

The nominal charges in RbYbAu3 are Rb +1, Yb +2 and Au -1.

The Fermi surface of state S1, which stands for 100% of the polymorph at 300 K (VASP, r²SCAN without spin polarisation or U; no spin–orbit coupling; BoltzTraP2; directions are Cartesian; ± is the change on a mesh twice as coarse)
| Quantity at 300 K | Value |
| --- | --- |
| Bands that are partly filled | 4 |
| The widest one's width (eV) | 1.42 |
| States per eV and atom | 0.62 ± 0.04 |
| Mean σ/τ (10¹⁹ S/(m s)) | 25.7 ± 2.5 |
| Unscreened plasma energy along (0.00, 0.00, 1.00) (eV) | 1.66 ± 0.29 |
| Unscreened plasma energy along (0.00, 1.00, 0.00) (eV) | 4.09 ± 0.08 |
| Unscreened plasma energy along (1.00, 0.00, 0.00) (eV) | 4.28 ± 0.27 |
| Root mean square speed (10⁶ m/s) | 0.44 |
| Resistivity times free path, for grains side by side (10⁻¹⁶ Ω m²) | 19.1 ± 1.5 |
| Seebeck coefficient with one time between collisions (μV/K) | −19 ± 15 |

Conditions
Two bands touch within 0.1 eV of the Fermi level. The Fourier series rounds that crossing, which tends to make the density of states too high and the speeds too low. Spin–orbit coupling, which is strong on Au, may split bands and reshape the sheets.

The density's run stopped on the change in energy, with its residual still at 0.028, so its levels may not have settled fully,
  which no error bar covers.

Wall time and hardware
VASP, r²SCAN, the density and the bands on the dense mesh, with their sums; 10 atoms; 4847 s on 16 CPUs (AMD EPYC)
